# The study of self-trapping for F1-1: Si4SnPbO12

Its other runs
| Program | Run | Functional | Cutoff or basis | Atoms | k-mesh | Energy (eV) | Levels round the gap (eV) |
| --- | --- | --- | --- | --- | --- | --- | --- |
| VASP | supercell | pbesol | 300 eV | 126 | one point | −945.18202 | 6.001 6.010 8.196 8.370 |
| VASP | supercell | r2scan+rvv10 | 420 eV | 126 | one point | −1601.74466 | 6.064 6.082 8.809 9.001 |
| VASP | neutral supercell distorted for a carrier | pbesol | 300 eV | 126 | one point | −944.56657 | 6.192 6.874 8.175 8.330 |
| VASP | neutral supercell distorted for a carrier | pbesol | 300 eV | 126 | one point | −944.49335 | 6.156 6.981 8.166 8.335 |
| VASP | neutral supercell distorted for a carrier | pbesol | 300 eV | 126 | one point | −944.55920 | 6.135 6.913 8.166 8.336 |
| VASP | neutral supercell distorted for a carrier | pbesol | 300 eV | 126 | one point | −944.50820 | 6.220 6.931 8.165 8.340 |
| VASP | neutral supercell distorted for a carrier | r2scan+rvv10 | 420 eV | 126 | one point | −1601.04107 | 6.241 7.105 8.770 8.952 |
| VASP | neutral supercell distorted for a carrier | r2scan+rvv10 | 420 eV | 126 | one point | −1601.03418 | 6.313 7.068 8.778 8.967 |
| VASP | supercell | pbesol | 300 eV | 126 | one point | −945.18076 | 6.001 6.010 8.193 8.367 |
| VASP | supercell | pbesol | 300 eV | 126 | one point | −945.18156 | 6.002 6.010 8.192 8.365 |
| VASP | neutral supercell distorted for a carrier | pbesol | 300 eV | 126 | one point | −944.68726 | 6.062 6.746 8.174 8.339 |
| VASP | neutral supercell distorted for a carrier | pbesol | 300 eV | 126 | one point | −944.76647 | 6.423 6.442 8.171 8.344 |
| VASP | neutral supercell distorted for a carrier | pbesol | 300 eV | 126 | one point | −944.77740 | 6.373 6.465 8.176 8.347 |
| VASP | neutral supercell distorted for a carrier | pbesol | 300 eV | 126 | one point | −944.78757 | 6.366 6.421 8.181 8.348 |
| VASP | neutral supercell distorted for a carrier | pbesol | 300 eV | 126 | one point | −944.67714 | 6.041 6.767 8.167 8.335 |
| VASP | neutral supercell distorted for a carrier | pbesol | 300 eV | 126 | one point | −944.97901 | 6.207 6.277 8.178 8.346 |
| VASP | neutral supercell distorted for a carrier | pbesol | 300 eV | 126 | one point | −944.58257 | 6.198 6.860 8.176 8.331 |
| VASP | neutral supercell distorted for a carrier | pbesol | 300 eV | 126 | one point | −944.99452 | 6.175 6.274 8.180 8.348 |
| VASP | neutral supercell distorted for a carrier | r2scan+rvv10 | 420 eV | 126 | one point | −1601.12474 | 6.136 6.986 8.773 8.954 |
